# A search for the full decomposition for F4-1: Rb3SrCaCdCl9

Its self-consistent runs, the preliminary ones and those for corrections included. Energies and band edges depend on the cutoff and k-points, and different programs and functionals share no zero
| Program | Functional | Cutoff (eV) | Cell | Å³/atom | k-points | Energy (eV) | Pressure (GPa) | Largest force (eV/Å) |
| --- | --- | --- | --- | --- | --- | --- | --- | --- |
| VASP | r2scan+rvv10 (spin) | 500 | Ca4Rb4Cl12 | 30.157 | 5 | −231.63741 |  | 0.0134 |
| VASP | r2scan+rvv10 | 600 | Ca4Rb4Cl12 | 29.364 | 5 | −231.71191 | 0.011 | 0.0046 |
| VASP | r2scan+rvv10 | 600 | Ca4Rb4Cl12 | 29.364 | 12 | −231.71262 | 0.067 | 0.0042 |
| VASP | r2scan+rvv10 (spin) | 500 | Rb8Cd2Cl12 | 31.852 | 4 | −280.91305 |  | 0.0363 |
| VASP | r2scan+rvv10 | 600 | Rb8Cd2Cl12 | 30.891 | 2 | −280.97588 | 0.015 | 0.0103 |
| VASP | r2scan+rvv10 | 600 | Rb8Cd2Cl12 | 30.891 | 8 | −280.98028 | 0.058 | 0.0107 |
| VASP | r2scan+rvv10 (spin) | 500 | Rb4Cd4Cl12 | 27.572 | 6 | −247.49227 |  | 0.0359 |
| VASP | r2scan+rvv10 | 600 | Rb4Cd4Cl12 | 26.546 | 5 | −247.57208 | 0.017 | 0.0162 |
| VASP | r2scan+rvv10 | 600 | Rb4Cd4Cl12 | 26.546 | 16 | −247.57321 | 0.072 | 0.0140 |
| VASP | r2scan+rvv10 (spin) | 500 | Rb4Sr8Cl20 | 28.573 | 5 | −423.48500 |  | 0.0449 |
| VASP | r2scan+rvv10 | 600 | Rb4Sr8Cl20 | 27.727 | 3 | −423.58384 | 0.006 | 0.0067 |
| VASP | r2scan+rvv10 | 600 | Rb4Sr8Cl20 | 27.727 | 11 | −423.58831 | 0.066 | 0.0060 |
| VASP | r2scan+rvv10 (spin) | 500 | Ca12Cd8 | 30.969 | 6 | −304.16851 |  | 0.0845 |
| VASP | r2scan+rvv10 | 600 | Ca12Cd8 | 30.581 | 6 | −304.26801 | −0.018 | 0.0046 |
| VASP | r2scan+rvv10 (spin) | 500 | Ca12Cd8 | 30.581 | 9 | −304.20947 |  | 0.0398 |
| VASP | r2scan+rvv10 | 500 | Ca12Cd8 | 30.581 | 9 | −304.20948 |  | 0.0391 |
| VASP | r2scan+rvv10 | 600 | Ca12Cd8 | 30.581 | 18 | −304.35341 | −0.058 | 0.0221 |
| VASP | r2scan+rvv10 (spin) | 500 | Sr2Cd1 | 40.653 | 12 | −59.60689 |  | 0.0934 |
| VASP | r2scan+rvv10 | 600 | Sr2Cd1 | 39.491 | 12 | −59.59205 | 0.012 | 0.0143 |
| VASP | r2scan+rvv10 (spin) | 500 | Sr2Cd1 | 39.491 | 30 | −59.55041 |  | 0.0052 |
| VASP | r2scan+rvv10 | 500 | Sr2Cd1 | 39.491 | 30 | −59.55040 |  | 0.0061 |
| VASP | r2scan+rvv10 | 600 | Sr2Cd1 | 39.491 | 100 | −59.55022 | 0.055 | 0.0239 |
| VASP | r2scan+rvv10 (spin) | 500 | Ca2Sr4 | 51.092 | 5 | −101.47114 |  | 0.0961 |
| VASP | r2scan+rvv10 (spin) | 600 | Ca2Sr4 | 51.092 | 7 | −101.54054 | 0.004 | 0.0062 |
| VASP | r2scan+rvv10 | 500 | Ca2Sr4 | 51.092 | 19 | −101.39183 |  | 0.0573 |
| VASP | r2scan+rvv10 (spin) | 500 | Ca2Sr4 | 51.092 | 19 | −101.64342 |  | 0.0674 |
| VASP | r2scan+rvv10 (spin) | 500 | Ca2Sr4 | 51.092 | 19 | −101.64343 |  | 0.0672 |
| VASP | r2scan+rvv10 (spin) | 600 | Ca2Sr4 | 51.092 | 28 | −101.64968 | 0.004 | 0.0609 |
| VASP | r2scan+rvv10 (spin) | 600 | Ca2Sr4 | 51.092 | 28 | −101.64967 | 0.004 | 0.0604 |
| VASP | r2scan+rvv10 (spin) | 500 | Sr1Ca2Cd3 | 29.396 | 9 | −104.27298 |  | 0.0504 |
| VASP | r2scan+rvv10 | 600 | Sr1Ca2Cd3 | 29.050 | 12 | −104.28426 | −0.052 | 0.0113 |
| VASP | r2scan+rvv10 (spin) | 500 | Sr1Ca2Cd3 | 29.050 | 24 | −104.25812 |  | 0.0503 |
| VASP | r2scan+rvv10 | 500 | Sr1Ca2Cd3 | 29.050 | 24 | −104.25812 |  | 0.0528 |
| VASP | r2scan+rvv10 | 600 | Sr1Ca2Cd3 | 29.050 | 40 | −104.29311 | −0.223 | 0.0386 |
| VASP | r2scan+rvv10 (spin) | 500 | Ca1Cd1 | 27.646 | 10 | −32.18608 |  | 0.0000 |
| VASP | r2scan+rvv10 (spin) | 600 | Ca1Cd1 | 27.270 | 28 | −32.18356 | −0.007 | 0.0000 |
| VASP | r2scan+rvv10 (spin) | 600 | Ca1Cd1 | 27.270 | 28 | −32.18356 | −0.006 | 0.0000 |
| VASP | r2scan+rvv10 (spin) | 500 | Ca1Cd1 | 27.270 | 40 | −32.17250 |  | 0.0000 |
| VASP | r2scan+rvv10 | 500 | Ca1Cd1 | 27.270 | 40 | −32.17250 |  | 0.0000 |
| VASP | r2scan+rvv10 | 600 | Ca1Cd1 | 27.270 | 85 | −32.17355 | −0.061 | 0.0000 |
| VASP | r2scan+rvv10 (spin) | 500 | Sr19Ca1 | 56.108 | 3 | −383.55020 |  | 0.0171 |
| VASP | r2scan+rvv10 (spin) | 600 | Sr19Ca1 | 55.705 | 6 | −383.22626 | −0.001 | 0.0025 |
| VASP | r2scan+rvv10 | 500 | Sr19Ca1 | 55.705 | 9 | −382.94018 |  | 0.0067 |
| VASP | r2scan+rvv10 (spin) | 500 | Sr19Ca1 | 55.705 | 9 | −383.14335 |  | 0.0063 |
| VASP | r2scan+rvv10 (spin) | 600 | Sr19Ca1 | 55.705 | 12 | −383.11016 | −0.066 | 0.0095 |
| VASP | r2scan+rvv10 (spin) | 500 | Sr1Ca5Cd6 | 28.543 | 10 | −200.60915 |  | 0.0742 |
| VASP | r2scan+rvv10 | 600 | Sr1Ca5Cd6 | 28.055 | 10 | −200.65816 | −0.017 | 0.0079 |
| VASP | r2scan+rvv10 (spin) | 500 | Sr1Ca5Cd6 | 28.055 | 22 | −200.68429 |  | 0.0715 |
| VASP | r2scan+rvv10 | 500 | Sr1Ca5Cd6 | 28.055 | 22 | −200.68429 |  | 0.0722 |
| VASP | r2scan+rvv10 | 600 | Sr1Ca5Cd6 | 28.055 | 34 | −200.74617 | 0.053 | 0.0747 |
| VASP | r2scan+rvv10 (spin) | 500 | Sr4Ca4Cd4 | 36.293 | 6 | −206.88929 |  | 0.0543 |
| VASP | r2scan+rvv10 (spin) | 600 | Sr4Ca4Cd4 | 36.439 | 10 | −206.91999 | −0.022 | 0.0084 |
| VASP | r2scan+rvv10 (spin) | 600 | Sr4Ca4Cd4 | 36.458 | 10 | −206.90361 | −0.004 | 0.0025 |
| VASP | r2scan+rvv10 | 500 | Sr4Ca4Cd4 | 36.458 | 18 | −206.82561 |  | 0.0330 |
| VASP | r2scan+rvv10 (spin) | 500 | Sr4Ca4Cd4 | 36.458 | 18 | −206.83501 |  | 0.0267 |
| VASP | r2scan+rvv10 (spin) | 600 | Sr4Ca4Cd4 | 36.458 | 28 | −206.84267 | −0.001 | 0.0302 |
